# A pull to the peak of the stress for F1-1: CsAl3HgH12

Its self-consistent runs, the preliminary ones and those for corrections included. Energies and band edges depend on the cutoff and k-points, and different programs and functionals share no zero. A gap that is reported also takes in k-points off these meshes
| Program | Functional | Cutoff (eV) | Cell | Å³/atom | k-points | Energy (eV) | Band edges on its mesh (eV) | Pressure (GPa) | Largest force (eV/Å) |
| --- | --- | --- | --- | --- | --- | --- | --- | --- | --- |
| Our DFT code | r2scan+rvv10 | 500 | Cs2Hg2Al6H24 | 12.367 | 14 | −42642.22652 | 2.7399 5.6606 | 0.005 | 0.0084 |
| Our DFT code | r2scan+rvv10 | 500 | Cs2Hg2Al6H24 | 12.367 | 50 | −42642.22717 | 2.7400 5.6519 | 0.003 | 0.0085 |
| Our DFT code | r2scan+rvv10 | 500 | Cs2Hg2Al6H24 | 12.421 | 23 | −42642.22259 | 2.7166 5.6366 | −0.033 | 0.0006 |
| Our DFT code | r2scan+rvv10 | 500 | Cs2Hg2Al6H24 | 12.546 | 23 | −42642.21859 | 2.6145 5.5552 | −0.305 | 0.0010 |
| Our DFT code | r2scan+rvv10 | 500 | Cs2Hg2Al6H24 | 12.546 | 23 | −42642.21855 | 2.6240 5.5630 | −0.283 | 0.0015 |
| Our DFT code | r2scan+rvv10 | 500 | Cs2Hg2Al6H24 | 12.421 | 23 | −42642.21756 | 2.6941 5.6208 | −0.082 | 0.0013 |
| Our DFT code | r2scan+rvv10 | 500 | Cs2Hg2Al6H24 | 12.421 | 23 | −42642.21860 | 2.7075 5.6422 | −0.013 | 0.0016 |
| Our DFT code | r2scan+rvv10 | 500 | Cs2Hg2Al6H24 | 12.421 | 23 | −42642.22092 | 2.7238 5.6331 | −0.038 | 0.0016 |
| Our DFT code | r2scan+rvv10 | 500 | Cs2Hg2Al6H24 | 12.449 | 23 | −42642.22310 | 2.6929 5.6155 | −0.102 | 0.0005 |
| Our DFT code | r2scan+rvv10 | 500 | Cs2Hg2Al6H24 | 12.689 | 23 | −42642.16970 | 2.5620 5.4700 | −0.330 | 0.0008 |
| Our DFT code | r2scan+rvv10 | 500 | Cs2Hg2Al6H24 | 12.694 | 23 | −42642.16973 | 2.5585 5.4673 | −0.340 | 0.0015 |
| Our DFT code | r2scan+rvv10 | 500 | Cs2Hg2Al6H24 | 13.011 | 23 | −42642.03253 | 2.4019 5.2883 | −0.473 | 0.0009 |
| Our DFT code | r2scan+rvv10 | 500 | Cs2Hg2Al6H24 | 13.040 | 23 | −42642.03278 | 2.3818 5.2721 | −0.522 | 0.0015 |
| Our DFT code | r2scan+rvv10 | 500 | Cs2Hg2Al6H24 | 13.375 | 23 | −42641.86117 | 2.2266 5.0669 | −0.531 | 0.0003 |
| Our DFT code | r2scan+rvv10 | 500 | Cs2Hg2Al6H24 | 13.404 | 23 | −42641.86194 | 2.2076 5.0494 | −0.579 | 0.0005 |
| Our DFT code | r2scan+rvv10 | 500 | Cs2Hg2Al6H24 | 13.405 | 23 | −42641.86219 | 2.2066 5.0488 | −0.585 | 0.0008 |
| Our DFT code | r2scan+rvv10 | 500 | Cs2Hg2Al6H24 | 13.761 | 23 | −42641.69800 | 2.1458 4.7936 | −0.475 | 0.0007 |
| Our DFT code | r2scan+rvv10 | 500 | Cs2Hg2Al6H24 | 13.715 | 23 | −42641.71913 | 2.1047 4.8249 | −0.515 | 0.0004 |
| Our DFT code | r2scan+rvv10 | 500 | Cs2Hg2Al6H24 | 13.654 | 23 | −42641.72528 | 2.1029 4.8595 | −0.472 | 0.0009 |
| Our DFT code | r2scan+rvv10 | 500 | Cs2Hg2Al6H24 | 13.602 | 23 | −42641.72812 | 2.1109 4.8903 | −0.420 | 0.0006 |
| Our DFT code | r2scan+rvv10 | 500 | Cs2Hg2Al6H24 | 13.610 | 23 | −42641.72812 | 2.1105 4.8848 | −0.428 | 0.0004 |
| Our DFT code | r2scan+rvv10 | 500 | Cs2Hg2Al6H24 | 13.621 | 23 | −42641.72804 | 2.1091 4.8783 | −0.439 | 0.0004 |
| Our DFT code | r2scan+rvv10 | 500 | Cs2Hg2Al6H24 | 13.224 | 23 | −42641.94923 | 2.2909 5.1727 | −0.573 | 0.0005 |
| Our DFT code | r2scan+rvv10 | 500 | Cs2Hg2Al6H24 | 13.584 | 23 | −42641.77576 | 2.1364 4.9166 | −0.564 | 0.0008 |
| Our DFT code | r2scan+rvv10 | 500 | Cs2Hg2Al6H24 | 13.575 | 23 | −42641.77813 | 2.1803 4.9173 | −0.520 | 0.0002 |
| Our DFT code | r2scan+rvv10 | 500 | Cs2Hg2Al6H24 | 13.520 | 23 | −42641.78824 | 2.1845 4.9772 | −0.514 | 0.0011 |
| Our DFT code | r2scan+rvv10 | 500 | Cs2Hg2Al6H24 | 13.510 | 23 | −42641.79091 | 2.2154 4.9777 | −0.471 | 0.0003 |
| Our DFT code | r2scan+rvv10 | 500 | Cs2Hg2Al6H24 | 13.469 | 23 | −42641.79383 | 2.2299 5.0049 | −0.425 | 0.0009 |
| Our DFT code | r2scan+rvv10 | 500 | Cs2Hg2Al6H24 | 13.474 | 23 | −42641.79425 | 2.2232 5.0029 | −0.439 | 0.0005 |
| Our DFT code | r2scan+rvv10 | 500 | Cs2Hg2Al6H24 | 13.484 | 23 | −42641.79429 | 2.2171 4.9973 | −0.454 | 0.0005 |
| Our DFT code | r2scan+rvv10 | 500 | Cs2Hg2Al6H24 | 13.495 | 23 | −42641.81867 | 2.1689 4.9832 | −0.578 | 0.0002 |
| Our DFT code | r2scan+rvv10 | 500 | Cs2Hg2Al6H24 | 13.489 | 23 | −42641.81908 | 2.1736 4.9865 | −0.573 | 0.0014 |
